# HSE06 under pressure for S1: ZrBClO3

Its self-consistent runs, the preliminary ones and those for corrections included. Energies and band edges depend on the cutoff and k-points, and different programs and functionals share no zero. A gap that is reported also takes in k-points off these meshes
| Program | Functional | Cutoff (eV) | Cell | Å³/atom | k-points | Energy (eV) | Band edges on its mesh (eV) | Pressure (GPa) | Largest force (eV/Å) |
| --- | --- | --- | --- | --- | --- | --- | --- | --- | --- |
| Our DFT code | r2scan+rvv10 | 500 | Zr4B4O12Cl4 | 14.894 | 30 | −28589.43024 | 3.8813 8.1650 | −0.036 | 0.0013 |
| Our DFT code | r2scan+rvv10 | 500 | Zr4B4O12Cl4 | 15.044 | 30 | −28589.39952 | 3.7456 8.0427 | −1.179 | 0.0021 |
| Our DFT code | r2scan+rvv10 | 500 | Zr4B4O12Cl4 | 15.044 | 30 | −28589.42400 | 3.7616 8.0276 | −0.349 | 0.0014 |
| Our DFT code | r2scan+rvv10 | 500 | Zr4B4O12Cl4 | 15.044 | 30 | −28589.42115 | 3.7642 8.0331 | −0.478 | 0.0016 |
| Our DFT code | r2scan+rvv10 | 500 | Zr4B4O12Cl4 | 14.600 | 30 | −28589.41543 | 4.1265 8.4299 | 0.759 | 0.0013 |
| Our DFT code | r2scan+rvv10 | 500 | Zr4B4O12Cl4 | 15.195 | 30 | −28589.41028 | 3.6430 7.8936 | −0.763 | 0.0020 |
| Our DFT code | r2scan+rvv10 | 500 | Zr4B4O12Cl4 | 14.600 | 30 | −28589.41561 | 4.1265 8.4294 | 0.779 | 0.0018 |
| Our DFT code | r2scan+rvv10 | 500 | Zr4B4O12Cl4 | 15.195 | 30 | −28589.41020 | 3.6430 7.8945 | −0.793 | 0.0012 |
| Our DFT code | hse06 | 500 | Zr4B4O12Cl4 | 14.894 | 8 | −28531.79137 | 3.2008 8.5560 |  |  |
| Our DFT code | r2scan+rvv10 | 500 | Zr4B4O12Cl4 | 14.600 | 12 | −28589.41561 | 4.1265 8.4190 |  |  |
| Our DFT code | r2scan+rvv10 | 500 | Zr4B4O12Cl4 | 14.894 | 12 | −28589.43019 | 3.8813 8.1599 |  |  |
| Our DFT code | r2scan+rvv10 | 500 | Zr4B4O12Cl4 | 15.195 | 12 | −28589.41021 | 3.6431 7.9065 |  |  |
| Our DFT code | hse06 | 500 | Zr4B4O12Cl4 | 14.600 | 8 | −28531.69584 | 3.4382 8.8184 |  |  |
| Our DFT code | hse06 | 500 | Zr4B4O12Cl4 | 14.894 | 8 | −28531.78924 | 3.1997 8.5586 |  |  |
| Our DFT code | hse06 | 500 | Zr4B4O12Cl4 | 15.195 | 8 | −28531.84542 | 2.9662 8.3039 |  |  |
